# A search for the easiest sulfiding for F2-1: K3AgSe2O6

Its self-consistent runs, the preliminary ones and those for corrections included. Energies and band edges depend on the cutoff and k-points, and different programs and functionals share no zero
| Program | Functional | Cutoff (eV) | Cell | Å³/atom | k-points | Energy (eV) | Pressure (GPa) | Largest force (eV/Å) |
| --- | --- | --- | --- | --- | --- | --- | --- | --- |
| VASP | r2scan+rvv10 (spin) | 500 | Ag8Se4 | 20.184 | 10 | −208.00235 |  | 0.0681 |
| VASP | r2scan+rvv10 | 600 | Ag8Se4 | 19.681 | 12 | −208.23296 | 0.037 | 0.0096 |
| VASP | r2scan+rvv10 (spin) | 500 | Ag8Se4 | 19.681 | 24 | −208.08990 |  | 0.0085 |
| VASP | r2scan+rvv10 | 500 | Ag8Se4 | 19.681 | 24 | −208.08989 |  | 0.0120 |
| VASP | r2scan+rvv10 | 600 | Ag8Se4 | 19.681 | 48 | −208.24038 | 0.020 | 0.0089 |
| VASP | r2scan+rvv10 (spin) | 500 | K8Se4O16 | 17.061 | 6 | −258.66438 |  | 0.2420 |
| VASP | r2scan+rvv10 | 600 | K8Se4O16 | 16.405 | 5 | −258.74893 | −0.015 | 0.0121 |
| VASP | r2scan+rvv10 | 600 | K8Se4O16 | 16.405 | 16 | −258.75004 | −0.026 | 0.0114 |
| VASP | r2scan+rvv10 | 600 | S1H2 | 650.000 | 1 | −14.82476 | −0.001 | 0.0002 |
| VASP | r2scan+rvv10 | 600 | O1H2 | 650.000 | 1 | −15.06426 | −0.002 | 0.0012 |
| VASP | r2scan+rvv10 (spin) | 500 | Ag4Se8 | 23.094 | 4 | −189.14638 |  | 0.0921 |
| VASP | r2scan+rvv10 | 600 | Ag4Se8 | 22.691 | 6 | −189.28169 | 0.010 | 0.0085 |
| VASP | r2scan+rvv10 (spin) | 500 | Ag4Se8 | 22.691 | 11 | −189.36028 |  | 0.0397 |
| VASP | r2scan+rvv10 | 500 | Ag4Se8 | 22.691 | 11 | −189.36028 |  | 0.0387 |
| VASP | r2scan+rvv10 | 600 | Ag4Se8 | 22.691 | 22 | −189.40894 | −0.040 | 0.0015 |
| VASP | r2scan+rvv10 (spin) | 500 | K8S4O16 | 15.361 | 6 | −247.31934 |  | 0.0981 |
| VASP | r2scan+rvv10 | 600 | K8S4O16 | 14.863 | 5 | −247.46125 | 0.054 | 0.0053 |
| VASP | r2scan+rvv10 | 600 | K8S4O16 | 14.863 | 16 | −247.46130 | 0.029 | 0.0070 |
| VASP | r2scan+rvv10 (spin) | 500 | K4Se2O6 | 18.960 | 8 | −115.28566 |  | 0.1335 |
| VASP | r2scan+rvv10 | 600 | K4Se2O6 | 18.366 | 6 | −115.31293 | −0.055 | 0.0062 |
| VASP | r2scan+rvv10 | 600 | K4Se2O6 | 18.366 | 23 | −115.31323 | 0.004 | 0.0032 |
